# Thermal expansion and heat capacity: PoGeO3, polymorph S9

The nominal charges in PoGeO3 are Po +2, Ge +4 and O -2.

Thermal expansion and heat capacity of polymorph S9, from harmonic phonons in PET-MAD
| At 300 K | Value | Error bar | The bar covers |
| --- | --- | --- | --- |
| Volume expansion, first order (10⁻⁶/K) | 28.3 | ±1.4 | supercell, mesh and strain; the two theories; the overall force ratio to DFT |
| Volume expansion, quasi-harmonic over volume (10⁻⁶/K) | 28.3 | ±1.7 | the two theories; the fit's range; the overall force ratio to DFT |
| Grüneisen parameter, αBV/Cv | 0.56 | ±0.03 | supercell, mesh and strain; the two theories; the overall force ratio to DFT |
| Cp (J/(K mol of atoms)) | 19.51 | ±0.03 | supercell, mesh and strain; the expansion's bar |
| Vibrational entropy (J/(K mol of atoms)) | 25.69 | ±0.38 | supercell, mesh and strain; the overall force ratio to DFT |
| Static bulk modulus (GPa) | 37.8 | ±1.2 | supercell, mesh and strain; the overall force ratio to DFT |
| Bulk modulus, quasi-harmonic over volume (GPa) | 37.2 | ±1.6 | the fit's range; the overall force ratio to DFT |
| Cp (J/(g K)) | 0.296 | ±0.001 | supercell, mesh and strain; the expansion's bar |
| Debye temperature of the hot limit, from the mean square frequency (K) | 794 | not calculated | nothing |

Linear expansion of S9 at 300 K, to first order (10⁻⁶/K)
| Run | Along a | Along b | Along c | Least principal value | Middle | Greatest |
| --- | --- | --- | --- | --- | --- | --- |
| Main | 19.9 | 13.3 | −2.4 | −7.8 | 12.9 | 23.2 |
| Repeated with other settings | 15.8 | 12.0 | 4.0 | −2.6 | 14.2 | 18.2 |

Against temperature
| T (K) | Volume expansion, first order (10⁻⁶/K) | Volume expansion, quasi-harmonic over volume (10⁻⁶/K) | Cp, first order (J/(g K)) | Bulk modulus, quasi-harmonic over volume (GPa) |
| --- | --- | --- | --- | --- |
| 100 | 19.3 | 19.9 | 0.160 | 37.8 |
| 200 | 25.3 | 25.7 | 0.247 | 37.5 |
| 300 | 28.3 | 28.3 | 0.296 | 37.2 |
| 400 | 29.9 | 29.6 | 0.325 | 36.9 |
| 600 | 31.3 | 30.1 | 0.354 | 36.4 |
| 900 | 32.1 | 29.4 | 0.372 | 35.9 |

Sources of the error bar on the first-order volume expansion of S9, added in quadrature
| Source | Arithmetic | Change (10⁻⁶/K) |
| --- | --- | --- |
| supercell, mesh and strain | 29.69 − 28.29 | 1.40 |
| the two theories | 28.34 − 28.29 | 0.05 |
| the overall force ratio to DFT | 28.29 × (0.97²/0.95 − 1) | −0.27 |

Limits and warnings
No bar covers anharmonicity beyond the quasi-harmonic level or the functional's error. The test against DFT enters only as overall ratios of the forces in a fixed cell, and strains nothing, so the potential's error can be far over these bars, most of all in the bulk modulus.
For these phonons DFT's structure of S9 was relaxed afresh in PET-MAD, which changed it by −1.2% in volume and up to 0.59 Å in an atom's place. The phonons are those of the result, which can differ from the search's structure too.
No separate long-range electric term is added to the phonons, so the splitting of longitudinal from transverse optical modes is missing at Γ and rough near it.
Values above room temperature assume that the phase survives. The electrons' heat capacity is left out.

Potential
The potential here is PET-MAD (pet-mad-s v1.6.0), an open one that learned r²SCAN and covers these elements. It has no spin–orbit coupling, and no bar covers that. Po is given a mass of 208.98, and the heat and damage of radioactive decay are left out.

Wall time and hardware
The relaxation and the phonons at rest, under strain and at each volume, with their tests, in PET-MAD, for S9 (60 atoms in the cell): 2,053 s on 60 CPU cores, of which the potential used 20.


